# Phonons of F1 in DFT: Cs2SrRhCl7

Calculated with VASP (r²SCAN+rVV10) and phonopy.

## The displacements

| Run | Atom | Displacement (Å) | Energy above the undisplaced cell (meV) | Restoring force over displacement (eV/Å²) | Electronic steps |
| --- | --- | --- | --- | --- | --- |
| 1 | Cl 1 | −0.0098 0.0000 −0.0174 | 0.61 | 3.090 | 13 |
| 2 | Cl 1 | 0.0000 −0.0200 0.0000 | 1.80 | 8.752 | 13 |
| 3 | Cl 2 | −0.0098 0.0000 −0.0174 | 0.46 | 2.260 | 13 |
| 4 | Cl 2 | 0.0000 −0.0200 0.0000 | 1.69 | 7.995 | 13 |
| 5 | Cl 5 | −0.0200 0.0000 0.0000 | 1.18 | 6.045 | 13 |
| 6 | Cl 5 | 0.0000 0.0000 −0.0200 | 1.20 | 5.759 | 13 |
| 7 | Cl 5 | 0.0000 −0.0200 0.0000 | 0.65 | 3.037 | 13 |
| 8 | Cl 6 | −0.0200 0.0000 0.0000 | 1.30 | 6.669 | 13 |
| 9 | Cl 6 | 0.0000 0.0000 −0.0200 | 1.71 | 7.373 | 13 |
| 10 | Cl 6 | 0.0000 −0.0200 0.0000 | 0.56 | 3.058 | 13 |
| 11 | Cl 9 | −0.0200 0.0000 0.0000 | 0.75 | 3.651 | 13 |
| 12 | Cl 9 | 0.0000 0.0000 −0.0200 | 0.30 | 1.494 | 13 |
| 13 | Cl 9 | 0.0000 −0.0200 0.0000 | 0.73 | 3.568 | 13 |
| 14 | Cl 13 | −0.0098 0.0000 −0.0174 | 1.00 | 4.714 | 13 |
| 15 | Cl 13 | 0.0000 −0.0200 0.0000 | 1.82 | 9.051 | 13 |
| 16 | Cl 14 | −0.0098 0.0000 −0.0174 | 0.54 | 2.675 | 13 |
| 17 | Cl 14 | 0.0000 −0.0200 0.0000 | 1.66 | 8.428 | 13 |
| 18 | Cl 17 | −0.0200 0.0000 0.0000 | 1.17 | 5.791 | 13 |
| 19 | Cl 17 | 0.0000 0.0000 −0.0200 | 0.94 | 4.585 | 13 |
| 20 | Cl 17 | 0.0000 −0.0200 0.0000 | 0.75 | 3.687 | 13 |
| 21 | Cl 19 | −0.0200 0.0000 0.0000 | 1.31 | 6.477 | 13 |
| 22 | Cl 19 | 0.0000 0.0000 −0.0200 | 1.09 | 6.952 | 13 |
| 23 | Cl 19 | 0.0000 −0.0200 0.0000 | 0.72 | 3.064 | 13 |
| 24 | Sr 29 | −0.0098 0.0000 −0.0174 | 1.28 | 6.035 | 13 |
| 25 | Sr 29 | 0.0000 −0.0200 0.0000 | 0.98 | 6.004 | 13 |
| 26 | Sr 30 | −0.0098 0.0000 −0.0174 | 0.84 | 4.256 | 13 |
| 27 | Sr 30 | 0.0000 −0.0200 0.0000 | 1.19 | 6.186 | 13 |
| 28 | Rh 33 | −0.0098 0.0000 −0.0174 | 4.26 | 21.382 | 13 |
| 29 | Rh 33 | 0.0000 −0.0200 0.0000 | 3.99 | 19.889 | 13 |
| 30 | Rh 34 | −0.0098 0.0000 −0.0174 | 3.77 | 19.330 | 13 |
| 31 | Rh 34 | 0.0000 −0.0200 0.0000 | 4.09 | 20.803 | 13 |
| 32 | Cs 37 | −0.0098 0.0000 −0.0174 | 0.39 | 1.814 | 13 |
| 33 | Cs 37 | 0.0000 −0.0200 0.0000 | 0.31 | 1.810 | 13 |
| 34 | Cs 39 | −0.0098 0.0000 −0.0174 | 0.21 | 1.038 | 13 |
| 35 | Cs 39 | 0.0000 −0.0200 0.0000 | 0.33 | 1.477 | 13 |
| 36 | Cs 41 | −0.0098 0.0000 −0.0174 | 0.19 | 1.085 | 13 |
| 37 | Cs 41 | 0.0000 −0.0200 0.0000 | 0.37 | 1.753 | 13 |
| 38 | Cs 42 | −0.0098 0.0000 −0.0174 | 0.49 | 1.884 | 13 |
| 39 | Cs 42 | 0.0000 −0.0200 0.0000 | 0.60 | 2.852 | 13 |
| 40 | Cl 1 | 0.0098 0.0000 0.0174 | 0.63 | 3.061 | 13 |
| 41 | Cl 1 | 0.0000 0.0200 0.0000 | 1.87 | 9.563 | 13 |
| 42 | Cl 2 | 0.0098 0.0000 0.0174 | 0.46 | 2.296 | 13 |
| 43 | Cl 2 | 0.0000 0.0200 0.0000 | 1.63 | 8.595 | 13 |
| 44 | Cl 5 | 0.0200 0.0000 0.0000 | 1.32 | 6.422 | 13 |
| 45 | Cl 5 | 0.0000 0.0000 0.0200 | 1.15 | 5.959 | 13 |
| 46 | Cl 5 | 0.0000 0.0200 0.0000 | 0.58 | 3.062 | 13 |
| 47 | Cl 6 | 0.0200 0.0000 0.0000 | 1.32 | 6.394 | 13 |
| 48 | Cl 6 | 0.0000 0.0000 0.0200 | 1.22 | 7.225 | 13 |
| 49 | Cl 6 | 0.0000 0.0200 0.0000 | 0.67 | 3.090 | 13 |
| 50 | Cl 9 | 0.0200 0.0000 0.0000 | 0.73 | 3.708 | 13 |
| 51 | Cl 9 | 0.0000 0.0000 0.0200 | 0.31 | 1.506 | 13 |
| 52 | Cl 9 | 0.0000 0.0200 0.0000 | 0.68 | 3.458 | 13 |
| 53 | Cl 13 | 0.0098 0.0000 0.0174 | 0.88 | 4.645 | 13 |
| 54 | Cl 13 | 0.0000 0.0200 0.0000 | 1.97 | 9.878 | 13 |
| 55 | Cl 14 | 0.0098 0.0000 0.0174 | 0.56 | 2.768 | 13 |
| 56 | Cl 14 | 0.0000 0.0200 0.0000 | 1.85 | 9.083 | 13 |
| 57 | Cl 17 | 0.0200 0.0000 0.0000 | 1.11 | 5.537 | 13 |
| 58 | Cl 17 | 0.0000 0.0000 0.0200 | 0.86 | 4.377 | 13 |
| 59 | Cl 17 | 0.0000 0.0200 0.0000 | 0.72 | 3.592 | 13 |
| 60 | Cl 19 | 0.0200 0.0000 0.0000 | 1.23 | 6.181 | 13 |
| 61 | Cl 19 | 0.0000 0.0000 0.0200 | 1.76 | 7.207 | 13 |
| 62 | Cl 19 | 0.0000 0.0200 0.0000 | 0.53 | 3.118 | 13 |
| 63 | Sr 29 | 0.0098 0.0000 0.0174 | 1.15 | 6.064 | 13 |
| 64 | Sr 29 | 0.0000 0.0200 0.0000 | 1.41 | 5.933 | 13 |
| 65 | Sr 30 | 0.0098 0.0000 0.0174 | 0.88 | 4.263 | 13 |
| 66 | Sr 30 | 0.0000 0.0200 0.0000 | 1.30 | 6.187 | 13 |
| 67 | Rh 33 | 0.0098 0.0000 0.0174 | 4.29 | 21.339 | 13 |
| 68 | Rh 33 | 0.0000 0.0200 0.0000 | 3.99 | 19.994 | 13 |
| 69 | Rh 34 | 0.0098 0.0000 0.0174 | 3.94 | 19.164 | 13 |
| 70 | Rh 34 | 0.0000 0.0200 0.0000 | 4.23 | 20.781 | 13 |
| 71 | Cs 37 | 0.0098 0.0000 0.0174 | 0.35 | 1.823 | 13 |
| 72 | Cs 37 | 0.0000 0.0200 0.0000 | 0.43 | 1.839 | 13 |
| 73 | Cs 39 | 0.0098 0.0000 0.0174 | 0.21 | 1.006 | 13 |
| 74 | Cs 39 | 0.0000 0.0200 0.0000 | 0.27 | 1.507 | 13 |
| 75 | Cs 41 | 0.0098 0.0000 0.0174 | 0.26 | 1.117 | 13 |
| 76 | Cs 41 | 0.0000 0.0200 0.0000 | 0.34 | 1.763 | 13 |
| 77 | Cs 42 | 0.0098 0.0000 0.0174 | 0.27 | 1.906 | 13 |
| 78 | Cs 42 | 0.0000 0.0200 0.0000 | 0.54 | 2.832 | 13 |

## The run that the report quotes

```
DAV:   7    -0.629725551699E+03    0.11654E-04   -0.29917E-04  5560   0.605E-02    0.135E-01
DAV:   8    -0.629725542495E+03    0.92046E-05   -0.16843E-04  5060   0.427E-02    0.386E-02
DAV:   9    -0.629725545240E+03   -0.27457E-05   -0.95033E-05  5400   0.264E-02    0.298E-02
DAV:  10    -0.629725548166E+03   -0.29256E-05   -0.15526E-05  4620   0.111E-02    0.137E-02
DAV:  11    -0.629725546454E+03    0.17117E-05   -0.19166E-06  2870   0.627E-03    0.862E-03
DAV:  12    -0.629725544442E+03    0.20120E-05   -0.53617E-06  3940   0.777E-03    0.429E-03
DAV:  13    -0.629725544264E+03    0.17871E-06   -0.19207E-06  2780   0.445E-03
   1 F= -.62972554E+03 E0= -.62972554E+03  d E =-.484671E-35
```

```
  FREE ENERGIE OF THE ION-ELECTRON SYSTEM (eV)
  ---------------------------------------------------
  free  energy   TOTEN  =      -629.72554426 eV

  energy  without entropy=     -629.72554426  energy(sigma->0) =     -629.72554426
 POSITION                                       TOTAL-FORCE (eV/Angst)
 -----------------------------------------------------------------------------------
     -3.63744    -10.73318     -1.26335         0.000000     -0.144262      0.031981
      0.00000     -2.75386     -3.97901         0.000000      0.004147     -0.000384
      0.00000    -11.22549    -10.41568         0.000000     -0.003070     -0.000423
     -3.63744     -3.24617     -7.70003        -0.000000     -0.000744     -0.001192
     -5.27967     -5.02566    -10.03906        -0.003371      0.001741      0.002474
     -5.53889    -13.76590     -9.11998        -0.001409     -0.002630      0.010922
     -1.73599     -0.21345     -2.68331         0.000473      0.003850      0.011693
     -1.99521     -8.95369     -3.60239         0.017575     -0.045495     -0.009889
     -5.40717     -3.78703     -0.74051        -0.000414      0.002804      0.001054
     -5.40717    -10.19232     -7.17719         0.000947     -0.000777     -0.000162
     -1.86771     -3.78703     -0.74051         0.000414      0.002804      0.001054
     -1.86771    -10.19232     -7.17719        -0.000947     -0.000777     -0.000162
      0.00000     -1.94425    -10.88711        -0.000000     -0.001016      0.003129
     -3.63744     -7.73103     -9.13237         0.000000     -0.003117     -0.000486
     -3.63744     -6.24832     -2.69569        -0.000000     -0.102810      0.024241
      0.00000    -12.03510     -4.45043         0.000000      0.001628      0.003316
     -1.96078     -5.96328     -6.78124         0.001732     -0.000199      0.001561
     -5.31410     -8.01607     -0.34457         0.006705     -0.040272     -0.005887
     -5.61221     -0.53231     -5.90610         0.000904      0.005163     -0.016244
     -1.66267    -13.44705    -12.34277        -0.002109     -0.003394     -0.016999
     -1.96078     -8.01607     -0.34457        -0.006705     -0.040272     -0.005887
     -1.66267     -0.53231     -5.90610        -0.000904      0.005163     -0.016244
     -5.61221    -13.44705    -12.34277         0.002109     -0.003394     -0.016999
     -5.31410     -5.96328     -6.78124        -0.001732     -0.000199      0.001561
     -1.73599    -13.76590     -9.11998         0.001409     -0.002630      0.010922
     -1.99521     -5.02566    -10.03906         0.003371      0.001741      0.002474
     -5.27967     -8.95369     -3.60239        -0.017575     -0.045495     -0.009889
     -5.53889     -0.21345     -2.68331        -0.000473      0.003850      0.011693
      0.00000     -1.64217     -0.88424        -0.000000     -0.015991      0.003247
     -3.63744     -8.25614     -6.05127        -0.000000      0.002833     -0.001611
     -3.63744     -5.72322    -12.48795         0.000000     -0.002482     -0.012568
      0.00000    -12.33718     -7.32092         0.000000      0.011425      0.004257
      0.00000     -0.39469     -4.26538         0.000000     -0.000372     -0.002214
     -3.63744     -8.52322     -1.97384        -0.000000      0.412860     -0.015040
     -3.63744     -5.47613     -8.41052         0.000000      0.002930     -0.005449
      0.00000    -13.58466    -10.70205         0.000000      0.000205      0.000532
      0.00000    -10.90490     -1.22048         0.000000     -0.000924      0.002115
      0.00000     -3.07445     -7.65716        -0.000000      0.001546      0.001512
     -3.63744    -11.03680    -10.44343         0.000000      0.003095      0.002564
     -3.63744     -2.94256     -4.00675         0.000000     -0.005863      0.000881
      0.00000     -7.89337     -9.12920         0.000000      0.001678     -0.003231
     -3.63744     -1.99125    -10.96825         0.000000     -0.000444      0.006159
     -3.63744    -11.98811     -4.53157        -0.000000     -0.003300      0.002654
      0.00000     -6.08598     -2.69253         0.000000      0.000464     -0.001037
 -----------------------------------------------------------------------------------
    total drift:                               -0.000000     -0.000105      0.004512
```

## Frequencies at the wave vectors that the supercell holds, in THz

Further known sources of error: the phonons' missing dipole–dipole term.
